# A search for the first reaction for S2: VBSO3

Its self-consistent runs, the preliminary ones and those for corrections included. Energies and band edges depend on the cutoff and k-points, and different programs and functionals share no zero
| Program | Functional | Cutoff (eV) | Cell | Å³/atom | k-points | Energy (eV) | Pressure (GPa) | Largest force (eV/Å) |
| --- | --- | --- | --- | --- | --- | --- | --- | --- |
| VASP | r2scan+rvv10 (spin) | 500 | V2B2O6 | 8.970 | 13 | −107.73004 |  | 0.0311 |
| VASP | r2scan+rvv10 (spin) | 600 | V2B2O6 | 8.882 | 13 | −107.76319 | −0.090 | 0.0002 |
| VASP | r2scan+rvv10 (spin) | 600 | V2B2O6 | 8.882 | 38 | −107.76356 | −0.096 | 0.0008 |
| VASP | r2scan+rvv10 | 500 | V2B2O6 | 8.882 | 17 | −104.93064 |  | 0.3429 |
| VASP | r2scan+rvv10 (spin) | 500 | V2B2O6 | 8.882 | 17 | −107.73449 |  | 0.0052 |
| VASP | r2scan+rvv10 (spin) | 500 | V2B2O6 | 8.882 | 17 | −107.66723 |  | 0.0211 |
| VASP | r2scan+rvv10 (spin) | 500 | V4B4O12 | 8.882 | 26 | −215.42836 |  | 0.0523 |
| VASP | r2scan+rvv10 (spin) | 500 | V2B2O6 | 8.882 | 20 | −107.73541 |  | 0.0054 |
| VASP | r2scan+rvv10 (spin) | 500 | V4B4O12 | 8.882 | 10 | −215.40261 |  | 0.0531 |
| VASP | r2scan+rvv10 (spin) | 500 | V4B4O12 | 8.882 | 26 | −215.39141 |  | 0.0513 |
| VASP | r2scan+rvv10 (spin) | 600 | V2B2O6 | 8.882 | 32 | −107.76370 | −0.097 | 0.0008 |
| VASP | r2scan+rvv10 (spin) | 500 | B6O9 | 9.215 | 12 | −134.32141 |  | 0.0608 |
| VASP | r2scan+rvv10 | 600 | B6O9 | 8.861 | 7 | −134.36670 | −0.094 | 0.0182 |
| VASP | r2scan+rvv10 | 600 | B6O9 | 8.861 | 28 | −134.36687 | −0.128 | 0.0183 |
| VASP | r2scan+rvv10 (spin) | 500 | V2O4 | 9.779 | 15 | −70.80992 |  | 0.0001 |
| VASP | r2scan+rvv10 (spin) | 600 | V2O4 | 9.656 | 24 | −70.82915 | 0.282 | 0.0129 |
| VASP | r2scan+rvv10 | 500 | V2O4 | 9.656 | 36 | −70.33132 |  | 0.1467 |
| VASP | r2scan+rvv10 (spin) | 500 | V2O4 | 9.656 | 36 | −70.79242 |  | 0.0370 |
| VASP | r2scan+rvv10 (spin) | 500 | V2O4 | 9.656 | 36 | −70.51815 |  | 0.0458 |
| VASP | r2scan+rvv10 (spin) | 500 | V4O8 | 9.656 | 20 | −141.09201 |  | 0.5440 |
| VASP | r2scan+rvv10 (spin) | 500 | V4O8 | 9.656 | 28 | −141.24445 |  | 0.0790 |
| VASP | r2scan+rvv10 (spin) | 500 | V4O8 | 9.656 | 18 | −141.09711 |  | 0.5009 |
| VASP | r2scan+rvv10 (spin) | 500 | V2O4 | 9.656 | 36 | −70.79461 |  | 0.0437 |
| VASP | r2scan+rvv10 (spin) | 600 | V4O8 | 9.644 | 15 | −141.08276 | 0.133 | 0.0160 |
| VASP | r2scan+rvv10 (spin) | 600 | V2O4 | 9.656 | 90 | −70.82967 | 0.249 | 0.0399 |
| VASP | r2scan+rvv10 (spin) | 600 | V4O8 | 9.644 | 50 | −141.08180 | 0.176 | 0.0176 |
| VASP | r2scan+rvv10 (spin) | 600 | V4O8 | 9.704 | 15 | −141.38358 | 0.289 | 0.0305 |
| VASP | r2scan+rvv10 (spin) | 600 | V4O8 | 9.704 | 30 | −141.38592 | 0.296 | 0.0263 |
| VASP | r2scan+rvv10 (spin) | 500 | V2O4 | 9.792 | 20 | −70.80802 |  | 0.0071 |
| VASP | r2scan+rvv10 (spin) | 600 | V2O4 | 9.671 | 35 | −70.82908 | −0.099 | 0.0090 |
| VASP | r2scan+rvv10 | 500 | V2O4 | 9.671 | 52 | −70.32612 |  | 0.0053 |
| VASP | r2scan+rvv10 (spin) | 500 | V2O4 | 9.671 | 52 | −70.78714 |  | 0.0175 |
| VASP | r2scan+rvv10 (spin) | 500 | V2O4 | 9.671 | 52 | −70.46719 |  | 0.0710 |
| VASP | r2scan+rvv10 (spin) | 500 | V4O8 | 9.671 | 30 | −141.09728 |  | 0.4044 |
| VASP | r2scan+rvv10 (spin) | 500 | V2O4 | 9.671 | 54 | −70.79001 |  | 0.0583 |
| VASP | r2scan+rvv10 (spin) | 500 | V4O8 | 9.671 | 40 | −141.23201 |  | 0.0415 |
| VASP | r2scan+rvv10 (spin) | 500 | V4O8 | 9.671 | 27 | −141.10812 |  | 0.3626 |
| VASP | r2scan+rvv10 (spin) | 500 | V2O4 | 9.671 | 54 | −70.79463 |  | 0.0489 |
| VASP | r2scan+rvv10 (spin) | 600 | V2O4 | 9.671 | 141 | −70.83120 | −0.156 | 0.0786 |
